# Inelastic neutron scattering: RbXeF3, polymorph S3

The nominal charges in RbXeF3 are Rb +1, Xe +2 and F -1.

Inelastic neutron scattering of polymorph S3: peaks of a powder's coherent one-phonon spectrum at 20 K, from the learned potential's phonons, averaged over Q from 2 to 10 1/Å
A peak is a bin, 0.93 meV wide, that stands over three combined standard errors above the dip between it and any higher one. The search starts after the first bin that lies wholly above 0.1 THz, and at most the ten highest are listed.
| Energy (meV) | THz | S (fm² per meV and atom) | Standard error of S over ten batches of directions |
| --- | --- | --- | --- |
| 7.0 | 1.68 | 0.3097 | ±0.0080 |
| 12.5 | 3.03 | 0.2222 | ±0.0042 |
| 18.1 | 4.38 | 0.2554 | ±0.0046 |
| 20.0 | 4.83 | 0.2584 | ±0.0023 |
| 27.4 | 6.62 | 0.0904 | ±0.0018 |
| 32.0 | 7.75 | 0.0706 | ±0.0026 |
| 63.6 | 15.38 | 0.0503 | ±0.0013 |

Limits and warnings
The bars cover the sampling alone. Incoherent scattering, absorption, scattering by several phonons and the modes' widths are left out, as is which Q and E an instrument can reach.
With the force constants interpolated between the supercell's own wave vectors, S3 has imaginary modes down to 0.11i THz, which are left out of any sum that meets them. At q = (1/6, −1/42, −1/14) in the conventional cell's reciprocal axes, interpolation gives 0.11i THz, and a supercell that holds that wave vector gives 0.17 THz. So that mode is an artefact of the interpolation.
In S3 50% of the rms force at 600 K isn't harmonic, so its values at that temperature and above are rough.
For Rb in S3 45% of the rms force isn't harmonic at 300 K, so that element's motion is rough from there.
No separate long-range electric term is added to the phonons, so the splitting of longitudinal from transverse optical modes is missing at Γ and rough near it.

Wall time and hardware
The phonons, the pair distributions and the neutron spectra together, in the learned potential, for S3 (20 atoms in the cell): 16 s on one H100 and 20 CPU cores, both shared with up to five other calculations.
